# A molecule's splitting by DFT for S1: CsNa5O3

Its self-consistent runs, the preliminary ones and those for corrections included. Energies and band edges depend on the cutoff and k-points, and different programs and functionals share no zero. A gap that is reported also takes in k-points off these meshes
| Program | Functional | Cutoff (eV) | Cell | Å³/atom | k-points | Energy (eV) | Band edges on its mesh (eV) | Pressure (GPa) | Largest force (eV/Å) |
| --- | --- | --- | --- | --- | --- | --- | --- | --- | --- |
| Our DFT code | r2scan | 500 | Cs2Na10O6 | 15.853 | 10 | −29677.45998 | 4.9284 7.4447 | 0.928 | 0.0290 |
| Our DFT code | r2scan | 500 | Cs2Na10O6 | 15.853 | 10 | −29677.46026 | 4.9274 7.4453 | 0.956 | 0.0057 |
| Our DFT code | r2scan | 500 | Cs2Na10O6 | 15.853 | 25 | −29677.46047 | 4.9273 7.4453 | 0.956 | 0.0062 |
| Our DFT code | r2scan | 500 | Cs2O6Na10 | 27.182 | 6 | −29677.39269 | 2.2079 3.1782 | 0.078 | 0.0014 |
| Our DFT code | r2scan | 500 | H2 | 975.000 | 1 | −31.89127 | −10.8019 0.0807 | 0.000 | 0.0089 |
| Our DFT code | r2scan | 500 | Cs4O12Na20H2 | 25.751 | 5 | −59386.67659 | 2.2416 3.2576 | 0.071 | 0.1190 |
| Our DFT code | r2scan | 500 | Cs4O12Na20 | 27.182 | 3 | −59354.78242 | 2.2130 3.2211 | 0.077 | 0.0035 |
| Our DFT code | r2scan | 500 | Cs4O12Na20H2 | 25.751 | 5 | −59386.67967 | 2.2422 3.2568 | 0.070 | 0.1107 |
| Our DFT code | r2scan | 500 | Cs4O12Na20H2 | 25.751 | 5 | −59386.68510 | 2.2425 3.2490 | 0.070 | 0.0991 |
| Our DFT code | r2scan | 500 | Cs4O12Na20H2 | 25.751 | 5 | −59386.69149 | 2.2436 3.2493 | 0.070 | 0.0827 |
| Our DFT code | r2scan | 500 | Cs4O12Na20H2 | 25.751 | 5 | −59386.69982 | 2.2441 3.2508 | 0.071 | 0.0593 |
| Our DFT code | r2scan | 500 | Cs4O12Na20H2 | 25.751 | 5 | −59386.70965 | 2.2428 3.2511 | 0.074 | 0.0332 |
| Our DFT code | r2scan | 500 | Cs4O12Na20H2 | 25.751 | 5 | −59386.71697 | 2.2410 3.2177 | 0.055 | 0.3061 |
| Our DFT code | r2scan | 500 | Cs4O12Na20H2 | 25.751 | 5 | −59386.72556 | 2.2302 3.1941 | 0.067 | 0.2852 |
| Our DFT code | r2scan | 500 | Cs4O12Na20H2 | 25.751 | 5 | −59386.73347 | 2.2116 3.1543 | 0.092 | 0.2390 |
| Our DFT code | r2scan | 500 | Cs4O12Na20H2 | 25.751 | 5 | −59386.74214 | 2.1740 3.1038 | 0.106 | 0.1989 |
| Our DFT code | r2scan | 500 | Cs4O12Na20H2 | 25.751 | 5 | −59386.76613 | 2.1008 3.0440 | 0.142 | 0.1648 |
| Our DFT code | r2scan | 500 | Cs4O12Na20H2 | 25.751 | 5 | −59386.81179 | 2.0395 2.9231 | 0.170 | 0.3007 |
| Our DFT code | r2scan | 500 | Cs4O12Na20H2 | 25.751 | 5 | −59386.95229 | 1.9492 2.7561 | 0.204 | 0.6946 |
| Our DFT code | r2scan | 500 | Cs4O12Na20H2 | 25.751 | 5 | −59387.41491 | 1.8032 2.4556 | 0.340 | 0.9888 |
| Our DFT code | r2scan | 500 | Cs4O12Na20H2 | 25.751 | 5 | −59386.65478 | 2.2549 3.2734 | 0.110 | 0.8024 |
| Our DFT code | r2scan | 500 | Cs4O12Na20H2 | 25.751 | 5 | −59386.59237 | 2.2512 3.2697 | 0.102 | 1.9249 |
| Our DFT code | r2scan | 500 | Cs4O12Na20H2 | 25.751 | 5 | −59386.66798 | 2.2654 3.2814 | 0.139 | 0.4976 |
| Our DFT code | r2scan | 500 | Cs4O12Na20H2 | 25.751 | 5 | −59386.67741 | 2.2566 3.2636 | 0.065 | 0.3259 |
| Our DFT code | r2scan | 500 | Cs4O12Na20H2 | 25.751 | 5 | −59386.45382 | 2.2833 3.2967 | −0.032 | 3.1027 |
| Our DFT code | r2scan | 500 | Cs4O12Na20H2 | 25.751 | 3 | −59387.65634 | 1.7256 2.6042 | 0.365 | 0.0134 |
| Our DFT code | r2scan | 500 | Cs4O12Na20H2 | 25.751 | 6 | −59387.65994 | 1.7526 2.5949 | 0.366 | 0.0164 |
| Our DFT code | r2scan | 500 | Cs4O12Na20 | 27.182 | 6 | −59354.78710 | 2.2042 3.2095 | 0.078 | 0.0024 |
